# Band alignment by G₀W₀ for S3: Cs3ReS3F

Its self-consistent runs, the preliminary ones and those for corrections included. Energies and band edges depend on the cutoff and k-points, and different programs and functionals share no zero. A gap that is reported also takes in k-points off these meshes
| Program | Functional | Cutoff (eV) | Cell | Å³/atom | k-points | Energy (eV) | Band edges on its mesh (eV) | Pressure (GPa) | Largest force (eV/Å) |
| --- | --- | --- | --- | --- | --- | --- | --- | --- | --- |
| Our DFT code | r2scan+rvv10 | 500 | Cs6Re2S6F2 | 30.094 | 10 | −62926.53048 | 5.8111 7.1846 | −0.045 | 0.0459 |
| Our DFT code | r2scan+rvv10 | 500 | Cs6Re2S6F2 | 30.094 | 32 | −62926.53050 | 5.8243 7.0805 | −0.045 | 0.0466 |
| Our DFT code | r2scan+rvv10 | 500 | Cs6Re2S6F2 | 30.094 | 10 | −62926.53048 | 5.8111 7.1846 |  |  |
| Our DFT code | r2scan+rvv10 | 500 | Cs18S18F6Re6 | 55.950 | 4 | −188775.39456 |  | −0.216 | 0.7745 |
| Our DFT code | r2scan+rvv10 | 500 | Cs6Re2S6F2 | 30.094 | 19 | −62926.53051 | 5.8080 7.1774 | −0.045 | 0.0460 |
| Our DFT code | r2scan+rvv10 | 500 | Cs18S18F6Re6 | 55.950 | 16 | −188775.40444 | 2.3596 2.3787 | −0.214 | 0.7693 |
| Our DFT code | r2scan+rvv10 | 500 | Cs6Re2S6F2 | 30.094 | 270 | −62926.53049 | 5.8314 7.0960 | −0.045 | 0.0467 |
| Our DFT code | r2scan+rvv10 | 500 | F6S18Re6Cs18 | 71.733 | 4 | −188773.20135 | 0.0766 0.7754 | 0.161 | 0.2760 |
| Our DFT code | r2scan+rvv10 | 500 | F6S18Re6Cs18 | 71.733 | 6 | −188773.19364 | 0.0760 0.7749 | 0.161 | 0.2747 |
| Our DFT code | r2scan+rvv10 | 500 | Cs6Re2S6F2 | 30.094 | 38 | −62926.53049 | 5.8256 7.0805 | −0.045 | 0.0466 |
| Our DFT code | r2scan+rvv10 | 500 | Cs18F6S18Re6 | 52.197 | 5 | −188776.11595 | 2.7309 2.7745 | −0.173 | 0.9599 |
| Our DFT code | r2scan+rvv10 | 500 | Cs6Re2S6F2 | 30.094 | 19 | −62926.53047 | 5.8256 7.1846 | −0.045 | 0.0466 |
| Our DFT code | r2scan+rvv10 | 500 | Cs18F6S18Re6 | 52.197 | 25 | −188776.13557 | 2.6684 2.7839 | −0.172 | 0.9608 |
| Our DFT code | r2scan+rvv10 | 500 | Cs6Re2S6F2 | 30.094 | 246 | −62926.53049 | 5.8289 7.1004 | −0.045 | 0.0466 |
| Our DFT code | r2scan+rvv10 | 500 | Cs18F6S18Re6 | 52.092 | 4 | −188775.90273 |  | −0.261 | 0.8173 |
| Our DFT code | r2scan+rvv10 | 500 | Cs6Re2S6F2 | 30.094 | 19 | −62926.53049 | 5.8061 7.1846 | −0.045 | 0.0460 |
| Our DFT code | r2scan+rvv10 | 500 | Cs18F6S18Re6 | 52.092 | 16 | −188775.91085 |  | −0.261 | 0.8179 |
| Our DFT code | r2scan+rvv10 | 500 | Cs6Re2S6F2 | 30.094 | 221 | −62926.53049 | 5.8309 7.1004 | −0.045 | 0.0466 |
| Our DFT code | r2scan+rvv10 | 500 | F10S30Re10Cs30 | 55.078 | 4 | −314626.43333 | 1.3358 2.3015 | 0.108 | 0.1749 |
| Our DFT code | r2scan+rvv10 | 500 | F10S30Re10Cs30 | 55.078 | 6 | −314626.42099 | 1.3404 2.2216 | 0.109 | 0.1750 |
| Our DFT code | r2scan+rvv10 | 500 | Cs6Re2S6F2 | 30.094 | 8 | −62926.53025 | 5.8112 7.0805 | −0.044 | 0.0463 |
| VASP | r2scan+rvv10 | 600 | Cs6Re2S6F2 | 30.094 | 10 | −342.01054 |  | 0.020 | 0.0267 |

Further known sources of error: the limited number of empty bands.
